# Thermoelectric transport: In4TeCl16, polymorph S4

The nominal charges in In4TeCl16 are In +3, Te +4 and Cl -1.

Seebeck coefficient from the bands alone at 300 K, by net doping, for S4 with a gap of 5.31 eV, in μV/K (VASP, r²SCAN without spin–orbit coupling; BoltzTraP2; ± is the largest change with a tenth of the k-points left out)
| State | Carriers | 10¹⁸ per cm³ | 10¹⁹ | 10²⁰ | 10¹⁹, with the rate following the density of states |
| --- | --- | --- | --- | --- | --- |
| S4 | holes (too heavy for band transport) | +669 | +470 ± 1 | +270 | +532 |
| S4 | electrons (too heavy for band transport) | −541 | −344 ± 1 | −154 | −277 |

No power factor or zT
Neither is given for holes and electrons, since their scattering wasn't calculated.

These Seebeck coefficients rest on the first bands, whose density may not have settled, so they're less sure than their bars.
